# A comparison of methods: K2Rb2AgHgAs6S18 (part 2 of 2)

The nominal charges in K2Rb2AgHgAs6S18 are K +1, Rb +1, Ag +1, Hg +1, As +5 and S -2.

VASP's OUTCAR for As2S3 (P2_1/c), relaxed in r2SCAN+D3(BJ)
  FREE ENERGIE OF THE ION-ELECTRON SYSTEM (eV)
  ---------------------------------------------------
  free  energy   TOTEN  =      -220.03418122 eV
  energy  without entropy=     -220.03418122  energy(sigma->0) =     -220.03418122
 Edisp (eV)   -2.84283
  in kB      -0.70959    -0.17663     0.01713     0.00000     0.00000    -0.07053
  external pressure =       -0.29 kB  Pullay stress =        0.00 kB
 VOLUME and BASIS-vectors are now :
 -----------------------------------------------------------------------------
  energy-cutoff  :      600.00
  volume of cell :      472.09
      direct lattice vectors                 reciprocal lattice vectors
     4.294888975 -0.000000000  0.000479018     0.232835124  0.000000000 -0.002103343
     0.000000000  9.610102642  0.000000000     0.000000000  0.104057161  0.000000000
     0.103324702 -0.000000000 11.437803509    -0.000009751  0.000000000  0.087429462
  length of vectors
     4.294889001  9.610102642 11.438270197     0.232844624  0.104057161  0.087429463

VASP's OUTCAR for As2S3 (P2_1/c), relaxed in r2SCAN+D4
  FREE ENERGIE OF THE ION-ELECTRON SYSTEM (eV)
  ---------------------------------------------------
  free  energy   TOTEN  =      -219.66792844 eV
  energy  without entropy=     -219.66792844  energy(sigma->0) =     -219.66792844
  Edisp (eV):   -2.43829
  in kB      -0.31165    -0.56298    -0.49684     0.00000     0.00000    -0.04665
  external pressure =       -0.46 kB  Pullay stress =        0.00 kB
 VOLUME and BASIS-vectors are now :
 -----------------------------------------------------------------------------
  energy-cutoff  :      600.00
  volume of cell :      478.96
      direct lattice vectors                 reciprocal lattice vectors
     4.316917741 -0.000000000 -0.000156794     0.231646683  0.000000000 -0.002068050
     0.000000000  9.697473840  0.000000000     0.000000000  0.103119639  0.000000000
     0.102140997 -0.000000000 11.441028876     0.000003175 -0.000000000  0.087404698
  length of vectors
     4.316917744  9.697473840 11.441484804     0.231655914  0.103119639  0.087404698

VASP's OUTCAR for As2S3 (P2_1/c), relaxed in r2SCAN+rVV10
  FREE ENERGIE OF THE ION-ELECTRON SYSTEM (eV)
  ---------------------------------------------------
  free  energy   TOTEN  =      -211.81592331 eV
  energy  without entropy=     -211.81592331  energy(sigma->0) =     -211.81592331
  in kB      -0.30142    -0.10803     0.09316     0.00000     0.00000    -0.07540
  external pressure =       -0.11 kB  Pullay stress =        0.00 kB
 VOLUME and BASIS-vectors are now :
 -----------------------------------------------------------------------------
  energy-cutoff  :      600.00
  volume of cell :      470.08
      direct lattice vectors                 reciprocal lattice vectors
     4.269025580 -0.000000000  0.002004844     0.234246414  0.000000000 -0.001962812
     0.000000000  9.607094433  0.000000000     0.000000000  0.104089744  0.000000000
     0.096041362 -0.000000000 11.461795580    -0.000040973  0.000000000  0.087246708
  length of vectors
     4.269026051  9.607094433 11.462197951     0.234254638  0.104089744  0.087246718

VASP's OUTCAR for S (Fddd), relaxed in r2SCAN+D3(BJ)
  FREE ENERGIE OF THE ION-ELECTRON SYSTEM (eV)
  ---------------------------------------------------
  free  energy   TOTEN  =      -259.44414614 eV
  energy  without entropy=     -259.44414614  energy(sigma->0) =     -259.44414614
 Edisp (eV)   -3.59814
  in kB      -0.49410    -0.26372    -0.80540     0.00000     0.00000     0.00000
  external pressure =       -0.52 kB  Pullay stress =        0.00 kB
 VOLUME and BASIS-vectors are now :
 -----------------------------------------------------------------------------
  energy-cutoff  :      600.00
  volume of cell :      813.24
      direct lattice vectors                 reciprocal lattice vectors
     5.207076049  6.342827739 -0.000000000     0.096023180  0.078829194 -0.040612186
    -5.207076049  6.342827739 -0.000000000    -0.096023180  0.078829194  0.040612186
     5.207076049 -0.000000000 12.311575566     0.000000000  0.000000000  0.081224373
  length of vectors
     8.206406322  8.206406322 13.367443058     0.130705174  0.130705174  0.081224373

VASP's OUTCAR for S (Fddd), relaxed in r2SCAN+D4
  FREE ENERGIE OF THE ION-ELECTRON SYSTEM (eV)
  ---------------------------------------------------
  free  energy   TOTEN  =      -259.07157688 eV
  energy  without entropy=     -259.07157688  energy(sigma->0) =     -259.07157688
  Edisp (eV):   -3.18812
  in kB      -0.37893    -0.24671    -0.75350     0.00000     0.00000     0.00000
  external pressure =       -0.46 kB  Pullay stress =        0.00 kB
 VOLUME and BASIS-vectors are now :
 -----------------------------------------------------------------------------
  energy-cutoff  :      600.00
  volume of cell :      822.77
      direct lattice vectors                 reciprocal lattice vectors
     5.232435916  6.370416333 -0.000000000     0.095557788  0.078487806 -0.040512928
    -5.232435916  6.370416333 -0.000000000    -0.095557788  0.078487806  0.040512928
     5.232435916 -0.000000000 12.341739339     0.000000000  0.000000000  0.081025856
  length of vectors
     8.243821315  8.243821315 13.405107815     0.130126568  0.130126568  0.081025856

VASP's OUTCAR for S (Fddd), relaxed in r2SCAN+rVV10
  FREE ENERGIE OF THE ION-ELECTRON SYSTEM (eV)
  ---------------------------------------------------
  free  energy   TOTEN  =      -250.41130578 eV
  energy  without entropy=     -250.41130578  energy(sigma->0) =     -250.41130578
  in kB       0.04722     0.16055     0.43407     0.00000    -0.00000    -0.00000
  external pressure =        0.21 kB  Pullay stress =        0.00 kB
 VOLUME and BASIS-vectors are now :
 -----------------------------------------------------------------------------
  energy-cutoff  :      600.00
  volume of cell :      801.61
      direct lattice vectors                 reciprocal lattice vectors
     5.171629653  6.360196395 -0.000000000     0.096681324  0.078613925 -0.041033198
    -5.171629653  6.360196395 -0.000000000    -0.096681324  0.078613925  0.041033198
     5.171629653 -0.000000000 12.185255519    -0.000000000  0.000000000  0.082066396
  length of vectors
     8.197429564  8.197429564 13.237303552     0.131191276  0.131191276  0.082066396

VASP's OUTCAR for RbAsS3, relaxed in r2SCAN+D3(BJ)
  FREE ENERGIE OF THE ION-ELECTRON SYSTEM (eV)
  ---------------------------------------------------
  free  energy   TOTEN  =      -117.38654962 eV
  energy  without entropy=     -117.38654962  energy(sigma->0) =     -117.38654962
 Edisp (eV)   -1.22692
  in kB       0.12095    -0.39335    -0.31842     0.00000     0.00000     0.02875
  external pressure =       -0.20 kB  Pullay stress =        0.00 kB
 VOLUME and BASIS-vectors are now :
 -----------------------------------------------------------------------------
  energy-cutoff  :      600.00
  volume of cell :      274.97
      direct lattice vectors                 reciprocal lattice vectors
     4.648118073 -0.000000000 -0.002009992     0.215155987 -0.000000000  0.035040190
     0.000000000  7.482333522  0.000000000     0.000000000  0.133648146  0.000000000
    -1.287707469  0.000000000  7.906862716     0.000054694 -0.000000000  0.126481320
  length of vectors
     4.648118508  7.482333522  8.011034174     0.217990627  0.133648146  0.126481331

VASP's OUTCAR for RbAsS3, relaxed in r2SCAN+D4
  FREE ENERGIE OF THE ION-ELECTRON SYSTEM (eV)
  ---------------------------------------------------
  free  energy   TOTEN  =      -117.01981012 eV
  energy  without entropy=     -117.01981012  energy(sigma->0) =     -117.01981012
  Edisp (eV):   -0.84634
  in kB       0.07510    -0.44443    -0.37422     0.00000     0.00000     0.01151
  external pressure =       -0.25 kB  Pullay stress =        0.00 kB
 VOLUME and BASIS-vectors are now :
 -----------------------------------------------------------------------------
  energy-cutoff  :      600.00
  volume of cell :      278.66
      direct lattice vectors                 reciprocal lattice vectors
     4.657301449 -0.000000000 -0.004492164     0.214750375 -0.000000000  0.035001640
     0.000000000  7.534693994  0.000000000     0.000000000  0.132719391  0.000000000
    -1.294463083  0.000000000  7.942097340     0.000121466 -0.000000000  0.125931123
  length of vectors
     4.657303615  7.534693994  8.046896596     0.217584095  0.132719391  0.125931181

VASP's OUTCAR for RbAsS3, relaxed in r2SCAN+rVV10
  FREE ENERGIE OF THE ION-ELECTRON SYSTEM (eV)
  ---------------------------------------------------
  free  energy   TOTEN  =      -113.74029647 eV
  energy  without entropy=     -113.74029647  energy(sigma->0) =     -113.74029647
  in kB      -0.51894    -1.09341    -0.90101     0.00000     0.00000     0.02105
  external pressure =       -0.84 kB  Pullay stress =        0.00 kB
 VOLUME and BASIS-vectors are now :
 -----------------------------------------------------------------------------
  energy-cutoff  :      600.00
  volume of cell :      274.83
      direct lattice vectors                 reciprocal lattice vectors
     4.650718776 -0.000000000  0.009449027     0.214948610 -0.000000000  0.035396579
     0.000000000  7.476905523  0.000000000     0.000000000  0.133745170  0.000000000
    -1.301068308  0.000000000  7.900843310    -0.000257068  0.000000000  0.126526435
  length of vectors
     4.650728375  7.476905523  8.007253196     0.217843574  0.133745170  0.126526696

VASP's OUTCAR for S (P2/c), relaxed in r2SCAN+D3(BJ)
  FREE ENERGIE OF THE ION-ELECTRON SYSTEM (eV)
  ---------------------------------------------------
  free  energy   TOTEN  =      -259.33507036 eV
  energy  without entropy=     -259.33507036  energy(sigma->0) =     -259.33507036
 Edisp (eV)   -3.56146
  in kB      -0.13422    -0.00877    -0.26438     0.00000     0.00000     0.14124
  external pressure =       -0.14 kB  Pullay stress =        0.00 kB
 VOLUME and BASIS-vectors are now :
 -----------------------------------------------------------------------------
  energy-cutoff  :      600.00
  volume of cell :      821.12
      direct lattice vectors                 reciprocal lattice vectors
    -8.151945612 -0.000000000  0.010197909    -0.122604646  0.000000000  0.052324105
    -3.280373298 -0.000000000 -7.686495661    -0.000162663  0.000000000 -0.130028878
    -0.000000000-13.097412448  0.000000000     0.000000000 -0.076350959  0.000000000
  length of vectors
     8.151951991  8.357216314 13.097412448     0.133303080  0.130028979  0.076350959

VASP's OUTCAR for S (P2/c), relaxed in r2SCAN+D4
  FREE ENERGIE OF THE ION-ELECTRON SYSTEM (eV)
  ---------------------------------------------------
  free  energy   TOTEN  =      -258.97143355 eV
  energy  without entropy=     -258.97143355  energy(sigma->0) =     -258.97143355
  Edisp (eV):   -3.15445
  in kB      -0.07467    -0.04362    -0.15553     0.00000     0.00000     0.11780
  external pressure =       -0.09 kB  Pullay stress =        0.00 kB
 VOLUME and BASIS-vectors are now :
 -----------------------------------------------------------------------------
  energy-cutoff  :      600.00
  volume of cell :      831.42
      direct lattice vectors                 reciprocal lattice vectors
    -8.184485724 -0.000000000  0.014440200    -0.122090677  0.000000000  0.051979479
    -3.289512054 -0.000000000 -7.726486780    -0.000228178 -0.000000000 -0.129327783
     0.000000000-13.137792066  0.000000000     0.000000000 -0.076116291  0.000000000
  length of vectors
     8.184498462  8.397588196 13.137792066     0.132695138  0.129327984  0.076116291

VASP's OUTCAR for S (P2/c), relaxed in r2SCAN+rVV10
  FREE ENERGIE OF THE ION-ELECTRON SYSTEM (eV)
  ---------------------------------------------------
  free  energy   TOTEN  =      -250.28955968 eV
  energy  without entropy=     -250.28955968  energy(sigma->0) =     -250.28955968
  in kB      -0.28830    -0.34523     0.12753     0.00000     0.00000    -0.26600
  external pressure =       -0.17 kB  Pullay stress =        0.00 kB
 VOLUME and BASIS-vectors are now :
 -----------------------------------------------------------------------------
  energy-cutoff  :      600.00
  volume of cell :      814.42
      direct lattice vectors                 reciprocal lattice vectors
    -8.130219919 -0.000000000  0.004368971    -0.122969533  0.000000000  0.052793909
    -3.285318876 -0.000000000 -7.652286649    -0.000070208 -0.000000000 -0.130649751
     0.000000000-13.087420280  0.000000000     0.000000000 -0.076409252  0.000000000
  length of vectors
     8.130221093  8.327713436 13.087420280     0.133823402  0.130649770  0.076409252

VASP's OUTCAR for HgS (F-43m), relaxed in r2SCAN+D3(BJ)
  FREE ENERGIE OF THE ION-ELECTRON SYSTEM (eV)
  ---------------------------------------------------
  free  energy   TOTEN  =       -57.99906969 eV
  energy  without entropy=      -57.99883098  energy(sigma->0) =      -57.99895033
 Edisp (eV)   -0.30221
  in kB      -0.90238    -0.90238    -0.90238    -0.00000     0.00000     0.00000
  external pressure =       -0.90 kB  Pullay stress =        0.00 kB
 VOLUME and BASIS-vectors are now :
 -----------------------------------------------------------------------------
  energy-cutoff  :      600.00
  volume of cell :       51.24
      direct lattice vectors                 reciprocal lattice vectors
     0.000000000  2.947956475  2.947956475    -0.169609017  0.169609017  0.169609017
     2.947956475 -0.000000000  2.947956475     0.169609017 -0.169609017  0.169609017
     2.947956475  2.947956475 -0.000000000     0.169609017  0.169609017 -0.169609017
  length of vectors
     4.169040029  4.169040029  4.169040029     0.293771435  0.293771435  0.293771435

VASP's OUTCAR for HgS (F-43m), relaxed in r2SCAN+D4
  FREE ENERGIE OF THE ION-ELECTRON SYSTEM (eV)
  ---------------------------------------------------
  free  energy   TOTEN  =       -57.93902093 eV
  energy  without entropy=      -57.93878106  energy(sigma->0) =      -57.93890099
  Edisp (eV):   -0.24105
  in kB      -0.93478    -0.93478    -0.93478     0.00000     0.00000    -0.00000
  external pressure =       -0.93 kB  Pullay stress =        0.00 kB
 VOLUME and BASIS-vectors are now :
 -----------------------------------------------------------------------------
  energy-cutoff  :      600.00
  volume of cell :       51.46
      direct lattice vectors                 reciprocal lattice vectors
     0.000000000  2.952158135  2.952158135    -0.169367621  0.169367621  0.169367621
     2.952158135 -0.000000000  2.952158135     0.169367621 -0.169367621  0.169367621
     2.952158135  2.952158135 -0.000000000     0.169367621  0.169367621 -0.169367621
  length of vectors
     4.174982073  4.174982073  4.174982073     0.293353325  0.293353325  0.293353325

VASP's OUTCAR for HgS (F-43m), relaxed in r2SCAN+rVV10
  FREE ENERGIE OF THE ION-ELECTRON SYSTEM (eV)
  ---------------------------------------------------
  free  energy   TOTEN  =       -56.91683025 eV
  energy  without entropy=      -56.91659207  energy(sigma->0) =      -56.91671116
  in kB      -0.85664    -0.85664    -0.85664     0.00000     0.00000    -0.00000
  external pressure =       -0.86 kB  Pullay stress =        0.00 kB
 VOLUME and BASIS-vectors are now :
 -----------------------------------------------------------------------------
  energy-cutoff  :      600.00
  volume of cell :       51.23
      direct lattice vectors                 reciprocal lattice vectors
    -0.000000000  2.947860359  2.947860359    -0.169614547  0.169614547  0.169614547
     2.947860359  0.000000000  2.947860359     0.169614547 -0.169614547  0.169614547
     2.947860359  2.947860359 -0.000000000     0.169614547  0.169614547 -0.169614547
  length of vectors
     4.168904099  4.168904099  4.168904099     0.293781013  0.293781013  0.293781013

VASP's OUTCAR for S8 gas, relaxed in r2SCAN+D3(BJ)
  FREE ENERGIE OF THE ION-ELECTRON SYSTEM (eV)
  ---------------------------------------------------
  free  energy   TOTEN  =       -63.84154654 eV
  energy  without entropy=      -63.84154654  energy(sigma->0) =      -63.84154654
 Edisp (eV)   -0.18893
  in kB      -0.01850    -0.01972    -0.01921    -0.00173    -0.00006    -0.00106
  external pressure =       -0.02 kB  Pullay stress =        0.00 kB
 VOLUME and BASIS-vectors are now :
 -----------------------------------------------------------------------------
  energy-cutoff  :      600.00
  volume of cell :     3505.40
      direct lattice vectors                 reciprocal lattice vectors
    14.259930000  0.000000000  0.000000000     0.070126571 -0.000000000 -0.000000000
     0.000000000 15.439530000 -0.000000000     0.000000000  0.064768811 -0.000000000
     0.000000000  0.000000000 15.921580000    -0.000000000  0.000000000  0.062807837
  length of vectors
    14.259930000 15.439530000 15.921580000     0.070126571  0.064768811  0.062807837

VASP's OUTCAR for S8 gas, relaxed in r2SCAN+D4
  FREE ENERGIE OF THE ION-ELECTRON SYSTEM (eV)
  ---------------------------------------------------
  free  energy   TOTEN  =       -63.82436654 eV
  energy  without entropy=      -63.82436654  energy(sigma->0) =      -63.82436654
  Edisp (eV):   -0.17174
  in kB      -0.01835    -0.02017    -0.01969    -0.00194     0.00002    -0.00123
  external pressure =       -0.02 kB  Pullay stress =        0.00 kB
 VOLUME and BASIS-vectors are now :
 -----------------------------------------------------------------------------
  energy-cutoff  :      600.00
  volume of cell :     3505.40
      direct lattice vectors                 reciprocal lattice vectors
    14.259930000  0.000000000  0.000000000     0.070126571 -0.000000000 -0.000000000
     0.000000000 15.439530000 -0.000000000     0.000000000  0.064768811 -0.000000000
     0.000000000  0.000000000 15.921580000    -0.000000000  0.000000000  0.062807837
  length of vectors
    14.259930000 15.439530000 15.921580000     0.070126571  0.064768811  0.062807837

VASP's OUTCAR for S8 gas, relaxed in r2SCAN+rVV10
  FREE ENERGIE OF THE ION-ELECTRON SYSTEM (eV)
  ---------------------------------------------------
  free  energy   TOTEN  =       -61.58554116 eV
  energy  without entropy=      -61.58554116  energy(sigma->0) =      -61.58554116
  in kB      -0.01854    -0.02148    -0.01442    -0.00183    -0.00029     0.00093
  external pressure =       -0.02 kB  Pullay stress =        0.00 kB
 VOLUME and BASIS-vectors are now :
 -----------------------------------------------------------------------------
  energy-cutoff  :      600.00
  volume of cell :     3505.40
      direct lattice vectors                 reciprocal lattice vectors
    14.259930000  0.000000000 -0.000000000     0.070126571 -0.000000000 -0.000000000
     0.000000000 15.439530000  0.000000000    -0.000000000  0.064768811 -0.000000000
     0.000000000  0.000000000 15.921580000     0.000000000 -0.000000000  0.062807837
  length of vectors
    14.259930000 15.439530000 15.921580000     0.070126571  0.064768811  0.062807837

VASP's OUTCAR for As2S3 (P-1), relaxed in r2SCAN+D3(BJ)
  FREE ENERGIE OF THE ION-ELECTRON SYSTEM (eV)
  ---------------------------------------------------
  free  energy   TOTEN  =      -219.92955703 eV
  energy  without entropy=     -219.92955703  energy(sigma->0) =     -219.92955703
 Edisp (eV)   -2.70914
  in kB      -0.48229    -0.26176    -0.25840     0.02235    -0.35213     0.14323
  external pressure =       -0.33 kB  Pullay stress =        0.00 kB
 VOLUME and BASIS-vectors are now :
 -----------------------------------------------------------------------------
  energy-cutoff  :      600.00
  volume of cell :      494.53
      direct lattice vectors                 reciprocal lattice vectors
     5.772711701 -0.003531946  0.013584759     0.173323319 -0.000608819 -0.040317463
     0.034228020  8.792245119  0.014376627     0.000128146  0.113776765 -0.024873415
     2.276006364  2.129447720  9.752313259    -0.000241625 -0.000166879  0.102632603
  length of vectors
     5.772728766  8.792323497 10.238279468     0.177951795  0.116463967  0.102633023

VASP's OUTCAR for As2S3 (P-1), relaxed in r2SCAN+D4
  FREE ENERGIE OF THE ION-ELECTRON SYSTEM (eV)
  ---------------------------------------------------
  free  energy   TOTEN  =      -219.58775265 eV
  energy  without entropy=     -219.58775265  energy(sigma->0) =     -219.58775265
  Edisp (eV):   -2.34053
  in kB      -0.27254    -0.06774    -0.10773     0.01242    -0.33222     0.15325
  external pressure =       -0.15 kB  Pullay stress =        0.00 kB
 VOLUME and BASIS-vectors are now :
 -----------------------------------------------------------------------------
  energy-cutoff  :      600.00
  volume of cell :      499.77
      direct lattice vectors                 reciprocal lattice vectors
     5.782077716 -0.004028305  0.011883913     0.173030065 -0.000636031 -0.040041205
     0.033537944  8.821268106  0.004806828     0.000129570  0.113375304 -0.024610933
     2.276617060  2.125639838  9.804181027    -0.000209798 -0.000054815  0.102057902
  length of vectors
     5.782091332  8.821333170 10.287045036     0.177603790  0.116015837  0.102058132

VASP's OUTCAR for As2S3 (P-1), relaxed in r2SCAN+rVV10
  FREE ENERGIE OF THE ION-ELECTRON SYSTEM (eV)
  ---------------------------------------------------
  free  energy   TOTEN  =      -211.69003602 eV
  energy  without entropy=     -211.69003602  energy(sigma->0) =     -211.69003602
  in kB      -1.01951    -0.88177    -0.74230    -0.00433    -0.18729     0.09276
  external pressure =       -0.88 kB  Pullay stress =        0.00 kB
 VOLUME and BASIS-vectors are now :
 -----------------------------------------------------------------------------
  energy-cutoff  :      600.00
  volume of cell :      493.68
      direct lattice vectors                 reciprocal lattice vectors
     5.777019341 -0.001946176  0.039205180     0.173362517 -0.000860127 -0.038777757
     0.042613336  8.779539813 -0.004228212     0.000206481  0.113888254 -0.024772222
     2.190761308  2.116181330  9.747229981    -0.000697207  0.000052863  0.102738475
  length of vectors
     5.777152698  8.779644247 10.212059089     0.177648576  0.116551448  0.102740855

VASP's OUTCAR for Rb2As4S7, relaxed in r2SCAN+D3(BJ)
  FREE ENERGIE OF THE ION-ELECTRON SYSTEM (eV)
  ---------------------------------------------------
  free  energy   TOTEN  =      -312.01559699 eV
  energy  without entropy=     -312.01559699  energy(sigma->0) =     -312.01559699
 Edisp (eV)   -3.33629
  in kB      -1.63444    -0.56729    -1.36458     0.00000     0.00000     0.20811
  external pressure =       -1.19 kB  Pullay stress =        0.00 kB
 VOLUME and BASIS-vectors are now :
 -----------------------------------------------------------------------------
  energy-cutoff  :      600.00
  volume of cell :      694.78
      direct lattice vectors                 reciprocal lattice vectors
    -7.032461176 -0.000000000  0.032454922    -0.142136938  0.000000000  0.013172231
    -0.788922140 -0.000000000 -8.512982813    -0.000541883  0.000000000 -0.117417422
    -0.000000000-11.600418482  0.000000000     0.000000000 -0.086203787  0.000000000
  length of vectors
     7.032536065  8.549460481 11.600418482     0.142745987  0.117418672  0.086203787

VASP's OUTCAR for Rb2As4S7, relaxed in r2SCAN+D4
  FREE ENERGIE OF THE ION-ELECTRON SYSTEM (eV)
  ---------------------------------------------------
  free  energy   TOTEN  =      -311.14322357 eV
  energy  without entropy=     -311.14322357  energy(sigma->0) =     -311.14322357
  Edisp (eV):   -2.43825
  in kB      -0.14775    -0.18143    -0.10899     0.00000     0.00000    -0.08873
  external pressure =       -0.15 kB  Pullay stress =        0.00 kB
 VOLUME and BASIS-vectors are now :
 -----------------------------------------------------------------------------
  energy-cutoff  :      600.00
  volume of cell :      698.58
      direct lattice vectors                 reciprocal lattice vectors
    -7.042793936  0.000000000 -0.030226823    -0.142045674  0.000000000  0.013180660
    -0.790929552  0.000000000 -8.523710071     0.000503723  0.000000000 -0.117366546
     0.000000000-11.641660879  0.000000000     0.000000000 -0.085898396  0.000000000
  length of vectors
     7.042858801  8.560327268 11.641660879     0.142655891  0.117367627  0.085898396

VASP's OUTCAR for Rb2As4S7, relaxed in r2SCAN+rVV10
  FREE ENERGIE OF THE ION-ELECTRON SYSTEM (eV)
  ---------------------------------------------------
  free  energy   TOTEN  =      -301.76735697 eV
  energy  without entropy=     -301.76735697  energy(sigma->0) =     -301.76735697
  in kB      -0.29528    -0.39086    -0.37313     0.00000     0.00000    -0.09478
  external pressure =       -0.35 kB  Pullay stress =        0.00 kB
 VOLUME and BASIS-vectors are now :
 -----------------------------------------------------------------------------
  energy-cutoff  :      600.00
  volume of cell :      686.52
      direct lattice vectors                 reciprocal lattice vectors
    -6.989650567  0.000000000 -0.037001778    -0.143138438  0.000000000  0.013179475
    -0.778383773  0.000000000 -8.453799324     0.000626508 -0.000000000 -0.118347695
    -0.000000000-11.624051135  0.000000000     0.000000000 -0.086028527  0.000000000
  length of vectors
     6.989748506  8.489558546 11.624051135     0.143743908  0.118349353  0.086028527

VASP's OUTCAR for Hg gas, relaxed in r2SCAN+D3(BJ)
  FREE ENERGIE OF THE ION-ELECTRON SYSTEM (eV)
  ---------------------------------------------------
  free  energy   TOTEN  =       -48.82505484 eV
  energy  without entropy=      -48.82505484  energy(sigma->0) =      -48.82505484
 Edisp (eV)   -0.00050
  in kB      -0.02071    -0.02031    -0.01994     0.00000     0.00000     0.00000
  external pressure =       -0.02 kB  Pullay stress =        0.00 kB
 VOLUME and BASIS-vectors are now :
 -----------------------------------------------------------------------------
  energy-cutoff  :      600.00
  volume of cell :     1441.88
      direct lattice vectors                 reciprocal lattice vectors
    11.000000000  0.000000000  0.000000000     0.090909091  0.000000000  0.000000000
     0.000000000 11.300000000  0.000000000     0.000000000  0.088495575  0.000000000
     0.000000000  0.000000000 11.600000000     0.000000000  0.000000000  0.086206897
  length of vectors
    11.000000000 11.300000000 11.600000000     0.090909091  0.088495575  0.086206897

VASP's OUTCAR for Hg gas, relaxed in r2SCAN+D4
  FREE ENERGIE OF THE ION-ELECTRON SYSTEM (eV)
  ---------------------------------------------------
  free  energy   TOTEN  =       -48.82503536 eV
  energy  without entropy=      -48.82503536  energy(sigma->0) =      -48.82503536
  Edisp (eV):   -0.00047
  in kB      -0.02295    -0.02255    -0.02196     0.00000     0.00000     0.00000
  external pressure =       -0.02 kB  Pullay stress =        0.00 kB
 VOLUME and BASIS-vectors are now :
 -----------------------------------------------------------------------------
  energy-cutoff  :      600.00
  volume of cell :     1441.88
      direct lattice vectors                 reciprocal lattice vectors
    11.000000000  0.000000000  0.000000000     0.090909091  0.000000000  0.000000000
     0.000000000 11.300000000  0.000000000     0.000000000  0.088495575  0.000000000
     0.000000000  0.000000000 11.600000000     0.000000000  0.000000000  0.086206897
  length of vectors
    11.000000000 11.300000000 11.600000000     0.090909091  0.088495575  0.086206897

VASP's OUTCAR for Hg gas, relaxed in r2SCAN+rVV10
  FREE ENERGIE OF THE ION-ELECTRON SYSTEM (eV)
  ---------------------------------------------------
  free  energy   TOTEN  =       -47.96823163 eV
  energy  without entropy=      -47.96823163  energy(sigma->0) =      -47.96823163
  in kB      -0.02074    -0.02054    -0.02019    -0.00000     0.00000     0.00000
  external pressure =       -0.02 kB  Pullay stress =        0.00 kB
 VOLUME and BASIS-vectors are now :
 -----------------------------------------------------------------------------
  energy-cutoff  :      600.00
  volume of cell :     1441.88
      direct lattice vectors                 reciprocal lattice vectors
    11.000000000  0.000000000  0.000000000     0.090909091  0.000000000  0.000000000
     0.000000000 11.300000000  0.000000000     0.000000000  0.088495575  0.000000000
     0.000000000  0.000000000 11.600000000     0.000000000  0.000000000  0.086206897
  length of vectors
    11.000000000 11.300000000 11.600000000     0.090909091  0.088495575  0.086206897
